# Inelastic neutron scattering: MnV3Pd2F21, polymorph S165

The nominal charges in MnV3Pd2F21 are Mn +2, V +5, Pd +2 and F -1.

Inelastic neutron scattering of polymorph S165: peaks of a powder's coherent one-phonon spectrum at 20 K, from the learned potential's phonons, averaged over Q from 2 to 10 1/Å
A peak is a bin, 1.30 meV wide, that stands over three combined standard errors above the dip between it and any higher one. The search starts after the first bin that lies wholly above 0.1 THz, and at most the ten highest are listed.
| Energy (meV) | THz | S (fm² per meV and atom) | Standard error of S over ten batches of directions |
| --- | --- | --- | --- |
| 5.8 | 1.41 | 0.2421 | ±0.0050 |
| 9.7 | 2.35 | 0.1738 | ±0.0016 |
| 16.2 | 3.92 | 0.1276 | ±0.0019 |
| 26.6 | 6.43 | 0.0603 | ±0.0011 |
| 31.8 | 7.69 | 0.0595 | ±0.0009 |
| 38.3 | 9.26 | 0.0501 | ±0.0010 |
| 47.4 | 11.46 | 0.0296 | ±0.0007 |
| 56.5 | 13.65 | 0.0176 | ±0.0003 |
| 65.6 | 15.85 | 0.0149 | ±0.0004 |
| 72.0 | 17.42 | 0.0150 | ±0.0005 |

Limits and warnings
The bars cover the sampling alone. Incoherent scattering, absorption, scattering by several phonons and the modes' widths are left out, as is which Q and E an instrument can reach.
With the force constants interpolated between the supercell's own wave vectors, S165 has imaginary modes down to 0.21i THz, which are left out of any sum that meets them. At q = (−1/19, −2/19, 2/19) in the conventional cell's reciprocal axes, interpolation gives 0.21i THz, and a supercell that holds that wave vector gives 0.28 THz. So that mode is an artefact of the interpolation.
In S165 50% of the rms force at 600 K isn't harmonic, so its values at that temperature and above are rough.
No separate long-range electric term is added to the phonons, so the splitting of longitudinal from transverse optical modes is missing at Γ and rough near it.
The potential has no spins, and magnetic scattering is left out.

Wall time and hardware
The phonons, the pair distributions and the neutron spectra together, in the learned potential, for S165 (27 atoms in the cell): 38 s on one H100 and 20 CPU cores, both shared with up to five other calculations.
